# The filling of voids for S1: Cs2SrRhCl7

Its self-consistent runs, the preliminary ones and those for corrections included. Energies and band edges depend on the cutoff and k-points, and different programs and functionals share no zero
| Program | Functional | Cutoff (eV) | Cell | Å³/atom | k-points | Energy (eV) | Pressure (GPa) | Largest force (eV/Å) |
| --- | --- | --- | --- | --- | --- | --- | --- | --- |
| VASP | r2scan+rvv10 (spin) | 500 | Cs4Sr2Rh2Cl14 | 29.487 | 6 | −314.89632 |  | 0.0149 |
| VASP | r2scan+rvv10 | 600 | Cs4Sr2Rh2Cl14 | 29.384 | 4 | −314.93758 | 0.006 | 0.0027 |
| VASP | r2scan+rvv10 (spin) | 500 | Cs4Sr2Rh2Cl14Li2 | 26.514 | 6 | −325.98710 |  | 1.6970 |
| VASP | r2scan+rvv10 (spin) | 600 | Cs4Sr2Rh2Cl14Li2 | 27.489 | 4 | −327.03921 | 0.004 | 0.0222 |
| VASP | r2scan+rvv10 (spin) | 500 | Cs4Sr2Rh2Cl14Li2 | 29.061 | 5 | −324.19310 |  | 2.1953 |
| VASP | r2scan+rvv10 (spin) | 600 | Cs4Sr2Rh2Cl14Li2 | 29.035 | 4 | −326.11744 | 0.059 | 0.0352 |
| VASP | r2scan+rvv10 (spin) | 500 | Cs4Sr2Rh2Cl14Li2 | 27.489 | 6 | −326.98919 |  | 0.0259 |
| VASP | r2scan+rvv10 (spin) | 600 | Cs4Sr2Rh2Cl14Li2 | 27.477 | 6 | −327.04157 | 0.003 | 0.0139 |
| VASP | r2scan+rvv10 | 500 | Cs4Sr2Rh2Cl14Li2 | 27.477 | 6 | −326.14174 |  | 0.1771 |
| VASP | r2scan+rvv10 (spin) | 500 | Cs4Sr2Rh2Cl14Li2 | 27.477 | 6 | −326.99098 |  | 0.0119 |
| VASP | r2scan+rvv10 (spin) | 500 | Cs4Sr2Rh2Cl14Li2 | 27.477 | 6 | −326.99043 |  | 0.0116 |
| VASP | r2scan+rvv10 (spin) | 600 | Cs4Sr2Rh2Cl14Li2 | 27.477 | 14 | −327.04121 | 0.054 | 0.0135 |
| VASP | r2scan+rvv10 (spin) | 600 | Cs4Sr2Rh2Cl14Li2 | 27.477 | 14 | −327.04067 | 0.057 | 0.0141 |
| VASP | r2scan+rvv10 (spin) | 500 | Cs4Li8Cl12 | 26.116 | 5 | −258.73654 |  | 0.0319 |
| VASP | r2scan+rvv10 | 600 | Cs4Li8Cl12 | 25.252 | 5 | −258.84264 | −0.019 | 0.0079 |
| VASP | r2scan+rvv10 | 600 | Cs4Li8Cl12 | 25.252 | 12 | −258.84341 | −0.018 | 0.0076 |
| VASP | r2scan+rvv10 (spin) | 500 | Sr8Cs4Cl20 | 29.747 | 5 | −465.35392 |  | 0.0414 |
| VASP | r2scan+rvv10 | 600 | Sr8Cs4Cl20 | 28.901 | 3 | −465.44732 | 0.005 | 0.0069 |
| VASP | r2scan+rvv10 | 600 | Sr8Cs4Cl20 | 28.901 | 11 | −465.45145 | 0.061 | 0.0065 |
| VASP | r2scan+rvv10 (spin) | 500 | Cs2Li1Rh1Cl6 | 27.059 | 7 | −131.98775 |  | 0.0391 |
| VASP | r2scan+rvv10 | 600 | Cs2Li1Rh1Cl6 | 25.990 | 6 | −132.03581 | 0.049 | 0.0030 |
| VASP | r2scan+rvv10 | 600 | Cs2Li1Rh1Cl6 | 25.990 | 19 | −132.03636 | 0.110 | 0.0031 |
| VASP | r2scan+rvv10 (spin) | 600 | Cs4Sr2Rh2Cl14Li2 | 27.477 | 14 | −327.04121 | 0.053 | 0.0135 |
